# Local structure and the atoms' vibrations: KRbTlV3Cl9, polymorph S1264

The nominal charges in KRbTlV3Cl9 are K +1, Rb +1, Tl +1, V +2 and Cl -1.

Local structure and the atoms' vibrations of polymorph S1264: near contacts, from the learned potential's harmonic phonons
| Pair | Contacts in the primitive cell | Mean length (Å) | Static variance (Å²) | Thermal σ² at 20 K (Å²) | At 300 K | Range of lengths (Å) | Range of σ² at 300 K |
| --- | --- | --- | --- | --- | --- | --- | --- |
| K–Cl from 3.23 Å | 18 | 3.386 | 0.0055 | 0.0105 | 0.0600 | 3.227 to 3.490 | 0.0334 to 0.0812 |
| K–Cl from 3.96 Å | 6 | 3.971 | 0.0003 | 0.0127 | 0.0927 | 3.957 to 3.996 | 0.0896 to 0.0944 |
| V–Cl | 36 | 2.469 | 0.0000 | 0.0031 | 0.0058 | 2.459 to 2.479 | 0.0055 to 0.0061 |
| Rb–Cl from 3.25 Å | 18 | 3.433 | 0.0068 | 0.0073 | 0.0409 | 3.254 to 3.565 | 0.0217 to 0.0595 |
| Rb–Cl from 3.85 Å | 6 | 3.929 | 0.0079 | 0.0089 | 0.0670 | 3.851 to 4.053 | 0.0643 to 0.0698 |
| Tl–Cl from 3.25 Å | 18 | 3.410 | 0.0045 | 0.0083 | 0.0661 | 3.252 to 3.504 | 0.0347 to 0.0878 |
| Tl–Cl from 3.86 Å | 6 | 3.939 | 0.0092 | 0.0094 | 0.0907 | 3.858 to 4.074 | 0.0864 to 0.0952 |
| V–V | 6 | 3.023 | 0.0001 | 0.0033 | 0.0096 | 3.017 to 3.033 | 0.0093 to 0.0099 |

The atoms' vibrations in S1264, where β is the reduced partition function ratio for a nominal isotope one unit heavier than the element's mean mass
| Element | Kinetic energy at 300 K (meV) | Mean force constant (N/m) | 1000 ln β per mass unit at 300 K | At 600 K |
| --- | --- | --- | --- | --- |
| Cl | 41.39 | 75 | 2.78 | 0.71 |
| K | 39.23 | 14 | 0.43 | 0.11 |
| V | 42.72 | 164 | 2.94 | 0.75 |
| Rb | 39.10 | 22 | 0.14 | 0.04 |
| Tl | 38.86 | 13 | 0.02 | 0.00 |

Limits and warnings
The motion is harmonic, so the peaks are symmetric. These values have no error bar of their own.
The potential has no spins, so magnetic order, its heat capacity and its coupling to the lattice are left out.
In S1264 52% of the rms force at 600 K isn't harmonic, so its values at that temperature and above are rough.
For K in S1264 67% of the rms force isn't harmonic at 300 K, so that element's motion is rough from there.
No separate long-range electric term is added to the phonons, so the splitting of longitudinal from transverse optical modes is missing at Γ and rough near it.
A shell ends at the widest gap in its distances that begins within 1.35 times the shortest. For loose contacts a small change of structure can move that end far, so their counts and means can't be compared between polymorphs. The Tl–Cl contacts stop at 4.074 Å, and the next is at 5.826 Å.

Wall time and hardware
The phonons, the pair distributions and the neutron spectra together, in the learned potential, for S1264 (30 atoms in the cell): 11 s on one H100 and 20 CPU cores, both shared with up to five other calculations.
